# The study of a defect in HSE06 for S2: Ga2Sb5F21

Its self-consistent runs, the preliminary ones and those for corrections included. Energies and band edges depend on the cutoff and k-points, and different programs and functionals share no zero. A gap that is reported also takes in k-points off these meshes
| Program | Functional | Cutoff (eV) | Cell | Å³/atom | k-points | Energy (eV) | Band edges on its mesh (eV) | Pressure (GPa) | Largest force (eV/Å) |
| --- | --- | --- | --- | --- | --- | --- | --- | --- | --- |
| Our DFT code | r2scan+rvv10 | 500 | Ga2Sb5F21 | 14.292 | 16 | −57072.74081 | 3.2981 8.3968 | −0.672 | 0.1641 |
| Our DFT code | r2scan+rvv10 | 500 | Ga2Sb5F21 | 14.174 | 16 | −57072.75005 | 3.4002 8.5298 | 0.008 | 0.0088 |
| Our DFT code | r2scan+rvv10 | 500 | Ga2Sb5F21 | 14.174 | 50 | −57072.75007 | 3.4261 8.5298 | 0.008 | 0.0088 |
| Our DFT code | r2scan (the frozen core as stored) | 500 | Ga2Sb5F21 | 14.174 | 19 | −57092.11045 | 3.4314 8.5720 | 1.056 | 0.0370 |
| Our DFT code | r2scan (the frozen core as stored) | 500 | Ga2Sb5F21 | 14.174 | 50 | −57092.11045 | 3.4314 8.5720 | 1.056 | 0.0370 |
| Our DFT code | r2scan (the frozen core as stored) | 500 | Ga2Sb5F21 | 14.174 | 50 | −57092.11045 | 3.4314 8.5720 |  |  |
| Our DFT code | hse06 (the frozen core as stored) | 500 | Ga2Sb5F21 | 14.174 | 10 | −56989.43956 | 2.8656 8.9384 |  |  |
| Our DFT code | r2scan (the frozen core as stored) | 500 | Ga2Sb5F21 | 14.174 | 28 | −57092.11043 | 3.4334 8.5337 | 1.056 | 0.0370 |
| VASP | r2scan | 420 | Ga2Sb5F21 | 14.174 | 28 | −288.86694 |  | −4.475 | 0.2546 |
| VASP | r2scan+rvv10 | 420 | Ga2Sb5F21 | 14.174 | 28 | −281.93308 |  | −5.448 | 0.2647 |
| Our DFT code | r2scan | 500 | Ga2Sb5F21 | 14.174 | 19 | −57092.11070 | 3.4332 8.5730 | 1.066 | 0.0398 |
| Our DFT code | r2scan | 500 | Ga2Sb5F21 | 14.174 | 50 | −57092.11070 | 3.4332 8.5730 | 1.066 | 0.0398 |
| Our DFT code | r2scan | 500 | Ga2Sb5F21 | 14.174 | 19 | −57092.11070 | 3.4332 8.5730 |  |  |

Its other runs
| Program | Run | Functional | Cutoff or basis | Atoms | k-mesh | Charge | Energy (eV) | Levels round the gap (eV) |
| --- | --- | --- | --- | --- | --- | --- | --- | --- |
| VASP | supercell | pbesol | 300 eV | 84 | one point |  | −412.18441 | 0.831 0.867 5.309 5.597 |
| VASP | supercell | pbesol | 300 eV | 84 | one point | +2 | −416.49304 | 1.062 1.136 3.619 5.592 |
| VASP | supercell | pbesol | 300 eV | 84 | one point | +2 | −416.22710 | 1.019 1.092 3.597 5.558 |
| VASP | supercell | pbesol | 300 eV | 84 | one point |  | −411.53488 | 1.105 1.639 5.596 5.731 |
| VASP | supercell | pbesol | 300 eV | 84 | one point |  | −411.55875 | 1.112 1.656 5.594 5.716 |
| VASP | supercell | pbesol | 300 eV | 84 | one point |  | −411.50481 | 1.092 1.632 5.598 5.754 |
| VASP | supercell | pbesol | 300 eV | 84 | one point |  | −411.57646 | 1.113 1.608 5.594 5.701 |
| VASP | supercell | pbesol | 300 eV | 84 | one point |  | −411.50966 | 1.096 1.636 5.590 5.748 |
| VASP | supercell | pbesol | 300 eV | 84 | one point | +1 | −413.57838 | 1.104 2.254 5.599 5.700; 1.049 1.108 2.616 5.606 |
| VASP | supercell | pbesol | 300 eV | 84 | one point | +1 | −413.57741 | 1.099 2.231 5.609 5.715; 1.041 1.103 2.593 5.616 |
| VASP | supercell | pbesol | 300 eV | 84 | one point | +1 | −413.57838 | 1.105 2.223 5.604 5.708; 1.049 1.109 2.584 5.612 |
| VASP | supercell | r2scan+rvv10 | 420 eV | 84 | one point |  | −845.87088 | 0.572 0.594 5.760 5.958 |
| VASP | supercell | r2scan+rvv10 | 420 eV | 84 | one point | +2 | −863.39496 | 0.739 0.837 4.283 5.913 |
| VASP | supercell | r2scan+rvv10 | 420 eV | 84 | one point |  | −858.18849 | 0.817 1.379 5.943 6.024 |
| VASP | supercell | r2scan+rvv10 | 420 eV | 84 | one point | +1 | −860.17068 | 0.792 2.237 5.981 6.026; 0.727 0.795 2.956 5.993 |
| VASP | supercell | pbesol | 300 eV | 84 | one point |  | −412.18128 | 0.841 0.880 5.309 5.583 |
| VASP | supercell | hse06 | 420 eV | 84 | one point | +2 | −513.32321 | 0.131 0.229 4.641 6.238 |
| VASP | supercell | hse06 | 420 eV | 84 | one point |  | −508.72199 | −0.040 −0.020 6.099 6.295 |
| VASP | supercell | hse06 | 420 eV | 84 | one point | +1 | −509.97455 | 0.183 1.640 6.311 6.361; 0.118 0.187 3.230 6.327 |
| VASP | supercell | hse06 | 420 eV | 84 | one point |  | −507.95230 | 0.205 0.798 6.261 6.349 |
